# A search for the whole electrode reaction for S52: Sc2Ti3Si3H30

Its self-consistent runs, the preliminary ones and those for corrections included. Energies and band edges depend on the cutoff and k-points, and different programs and functionals share no zero
| Program | Functional | Cutoff (eV) | Cell | Å³/atom | k-points | Energy (eV) | Pressure (GPa) | Largest force (eV/Å) |
| --- | --- | --- | --- | --- | --- | --- | --- | --- |
| VASP | r2scan+rvv10 (spin) | 500 | H2 | 11.780 | 30 | −6.81535 |  | 0.0908 |
| VASP | r2scan+rvv10 | 600 | H2 | 12.342 | 18 | −6.82594 | −0.005 | 0.0026 |
| VASP | r2scan+rvv10 | 600 | H2 | 92.853 | 18 | −6.81724 | 0.263 | 0.1970 |
| VASP | r2scan+rvv10 | 600 | H2 | 9.977 | 6 | −6.82717 | 0.030 | 0.0176 |
| VASP | r2scan+rvv10 | 600 | H2 | 13.197 | 22 | −6.82567 | −0.000 | 0.0004 |
| VASP | r2scan+rvv10 | 600 | H2 | 12.290 | 18 | −6.82590 | 0.002 | 0.0013 |
| VASP | r2scan+rvv10 | 600 | H2 | 12.290 | 75 | −6.82583 | −0.182 | 0.0013 |
| VASP | r2scan+rvv10 (spin) | 500 | Sc6H18 | 7.452 | 7 | −157.78281 |  | 0.0517 |
| VASP | r2scan+rvv10 | 600 | Sc6H18 | 7.340 | 7 | −157.91854 | −0.008 | 0.0097 |
| VASP | r2scan+rvv10 | 600 | Sc6H18 | 7.340 | 24 | −157.90860 | −0.092 | 0.0349 |
| VASP | r2scan+rvv10 | 600 | Sc6H18 | 7.340 | 42 | −157.91564 | −0.067 | 0.0222 |
| VASP | r2scan+rvv10 (spin) | 500 | Si4H16 | 13.736 | 10 | −89.34451 |  | 0.0574 |
| VASP | r2scan+rvv10 | 600 | Si4H16 | 12.224 | 6 | −89.45381 | 0.112 | 0.0250 |
| VASP | r2scan+rvv10 | 600 | Si4H16 | 12.224 | 30 | −89.45343 | −0.008 | 0.0248 |
| VASP | r2scan+rvv10 (spin) | 500 | Ti1H2 | 7.190 | 30 | −23.39856 |  | 0.0000 |
| VASP | r2scan+rvv10 | 600 | Ti1H2 | 7.049 | 40 | −23.42828 | −0.040 | 0.0000 |
| VASP | r2scan+rvv10 (spin) | 500 | Ti1H2 | 7.049 | 102 | −23.41273 |  | 0.0000 |
| VASP | r2scan+rvv10 | 500 | Ti1H2 | 7.049 | 102 | −23.41273 |  | 0.0000 |
| VASP | r2scan+rvv10 | 600 | Ti1H2 | 7.049 | 405 | −23.43035 | 0.011 | 0.0000 |
| VASP | r2scan+rvv10 (spin) | 500 | Li1H1 | 8.104 | 20 | −8.42751 |  | 0.0000 |
| VASP | r2scan+rvv10 | 600 | Li1H1 | 8.014 | 16 | −8.43561 | 0.008 | 0.0000 |
| VASP | r2scan+rvv10 | 600 | Li1H1 | 8.014 | 56 | −8.43626 | −0.307 | 0.0000 |
| VASP | r2scan+rvv10 (spin) | 500 | Sc1H2 | 9.034 | 16 | −22.69545 |  | 0.0000 |
| VASP | r2scan+rvv10 | 600 | Sc1H2 | 8.919 | 20 | −22.72956 | 0.032 | 0.0000 |
| VASP | r2scan+rvv10 (spin) | 500 | Sc1H2 | 8.919 | 47 | −22.69999 |  | 0.0000 |
| VASP | r2scan+rvv10 | 500 | Sc1H2 | 8.919 | 47 | −22.69999 |  | 0.0000 |
| VASP | r2scan+rvv10 | 600 | Sc1H2 | 8.919 | 145 | −22.71566 | 0.146 | 0.0000 |
| VASP | r2scan+rvv10 (spin) | 500 | Ti10Si6 | 15.362 | 9 | −214.09353 |  | 0.0732 |
| VASP | r2scan+rvv10 (spin) | 600 | Ti10Si6 | 15.239 | 9 | −214.31697 | 0.028 | 0.0007 |
| VASP | r2scan+rvv10 (spin) | 600 | Ti10Si6 | 15.239 | 9 | −214.31675 | −0.006 | 0.0008 |
| VASP | r2scan+rvv10 (spin) | 500 | Ti10Si6 | 15.239 | 20 | −214.13847 |  | 0.0245 |
| VASP | r2scan+rvv10 | 500 | Ti10Si6 | 15.239 | 20 | −214.13689 |  | 0.0221 |
| VASP | r2scan+rvv10 | 600 | Ti10Si6 | 15.239 | 30 | −214.30279 | 0.064 | 0.0143 |
| VASP | r2scan+rvv10 (spin) | 500 | Sc4Ti6Si8 | 16.479 | 10 | −229.13912 |  | 0.1484 |
| VASP | r2scan+rvv10 (spin) | 600 | Sc4Ti6Si8 | 16.329 | 14 | −229.29082 | 0.062 | 0.0160 |
| VASP | r2scan+rvv10 | 500 | Sc4Ti6Si8 | 16.329 | 32 | −229.14552 |  | 0.0588 |
| VASP | r2scan+rvv10 (spin) | 500 | Sc4Ti6Si8 | 16.329 | 32 | −229.14566 |  | 0.0569 |
| VASP | r2scan+rvv10 (spin) | 500 | Sc4Ti6Si8 | 16.329 | 32 | −229.14578 |  | 0.0525 |
| VASP | r2scan+rvv10 (spin) | 500 | Sc4Ti6Si8 | 16.329 | 32 | −229.14551 |  | 0.0583 |
| VASP | r2scan+rvv10 (spin) | 500 | Sc8Ti12Si16 | 16.329 | 20 | −458.30946 |  | 0.0551 |
| VASP | r2scan+rvv10 (spin) | 500 | Sc4Ti6Si8 | 16.329 | 35 | −229.15440 |  | 0.0545 |
| VASP | r2scan+rvv10 (spin) | 500 | Sc4Ti6Si8 | 16.329 | 35 | −229.15418 |  | 0.0541 |
| VASP | r2scan+rvv10 (spin) | 600 | Sc4Ti6Si8 | 16.329 | 52 | −229.28728 | −0.022 | 0.0589 |
| VASP | r2scan+rvv10 (spin) | 600 | Sc4Ti6Si8 | 16.329 | 52 | −229.28716 | −0.028 | 0.0558 |
